# Excerpts of the magnetic runs: Mg5V4SeS12 (part 3 of 3)

These runs are our DFT code's, and start from VASP's structure. Unless another functional is named they are based on r²SCAN, with a Hubbard U where the polymorph has one.

The nominal charges in Mg5V4SeS12 are Mg +2, V +4, Se -2 and S -2.

Our DFT code, high-frequency dielectric tensor by linear response in HSE06, polymorph S18, and the hybrid's share of exact exchange
  5.750   -0.011   -0.137
 -0.011    5.866   -0.038
 -0.137   -0.038    6.668
3 / trace = 3 / 18.284 = 0.164
Our DFT code warned that the k-mesh looks too coarse for this response.

On the structure relaxed in r2SCAN+EpsX+D4, polymorph S18 (44 atoms, P1, 20.457 Å³ an atom). The gaps are between the points of a coarse k-mesh, and so are upper limits
method and order                E (eV)        gap (eV)  net moment (μB)  moments (μB)
r2SCAN+EpsX+D4, lowest order    -75341.98002  1.703     0.0              V +1.75,+1.64,+1.69,-1.57,-1.71,-1.70,-1.72,+1.64
r2SCAN+EpsX+D4, parallel spins  -75341.87411  1.577     16.0             V +1.77,+1.68,+1.76,+1.83,+1.73,+1.75,+1.73,+1.75
HSE06+D4, lowest order          -75196.05749  1.433     0.0              V +1.73,+1.63,+1.67,-1.56,-1.69,-1.69,-1.71,+1.63

The lowest order's own cell after that relaxation, and its moments over 0.3 μB, polymorph S18
a =   6.9121  -0.0181  -0.1482  (Å; length 6.914)
b =   3.4272   5.9871  -0.1350  (Å; length 6.900)
c =  -0.2529  -0.0719  21.7235  (Å; length 21.725)
element  fractional position   moment (μB)
V        0.0142 0.0408 0.5007  +1.75
V        0.0411 0.5806 0.4980  +1.64
V        0.5412 0.5404 0.5029  +1.69
V        0.5616 0.0580 0.4984  -1.57
V        0.5137 0.0698 0.0049  -1.71
V        0.5229 0.5846 0.9956  -1.70
V        0.0249 0.5608 0.0017  -1.72
V        0.0359 0.0801 0.9994  +1.64

Starting structure, polymorph S19, as r²SCAN+rVV10 relaxed it
atoms  volume (Å³ an atom)
44     19.222

Our DFT code, linear response in r²SCAN+U, polymorph S19, in a first state, with U in = V 4.0 eV, cell repeated 1×1×1
Crystal: 44 atoms, lattice volume = 845.754 Å³
V (atom 34 and its equivalents): n₀ = 3.6771, χ₀ = -0.4074 eV⁻¹, χ = -0.1348 eV⁻¹, U = 4.914 eV
V (atom 35 and its equivalents): n₀ = 3.6173, χ₀ = -0.4854 eV⁻¹, χ = -0.1502 eV⁻¹, U = 4.583 eV
V (atom 36 and its equivalents): n₀ = 3.4983, χ₀ = -0.3764 eV⁻¹, χ = -0.1437 eV⁻¹, U = 4.299 eV
V (atom 37 and its equivalents): n₀ = 3.5522, χ₀ = -0.4413 eV⁻¹, χ = -0.1465 eV⁻¹, U = 4.547 eV
V (atom 38 and its equivalents): n₀ = 3.5815, χ₀ = -0.4352 eV⁻¹, χ = -0.1483 eV⁻¹, U = 4.432 eV
V (atom 39 and its equivalents): n₀ = 3.5502, χ₀ = -0.4096 eV⁻¹, χ = -0.1452 eV⁻¹, U = 4.439 eV
V (atom 40 and its equivalents): n₀ = 3.5239, χ₀ = -0.3873 eV⁻¹, χ = -0.1416 eV⁻¹, U = 4.473 eV
V (atom 41 and its equivalents): n₀ = 3.6356, χ₀ = -0.4805 eV⁻¹, χ = -0.1465 eV⁻¹, U = 4.720 eV

Our DFT code, linear response in r²SCAN+U, polymorph S19, in the lowest state of the search below, with U in = V 4.55 eV, cell repeated 1×1×1
Crystal: 44 atoms, lattice volume = 845.754 Å³
V (atom 34 and its equivalents): n₀ = 3.6748, χ₀ = -0.3540 eV⁻¹, χ = -0.1288 eV⁻¹, U = 4.880 eV
V (atom 35 and its equivalents): n₀ = 3.5879, χ₀ = -0.4578 eV⁻¹, χ = -0.1497 eV⁻¹, U = 4.484 eV
V (atom 36 and its equivalents): n₀ = 3.4728, χ₀ = -0.3553 eV⁻¹, χ = -0.1410 eV⁻¹, U = 4.276 eV
V (atom 37 and its equivalents): n₀ = 3.5498, χ₀ = -0.3943 eV⁻¹, χ = -0.1445 eV⁻¹, U = 4.377 eV
V (atom 38 and its equivalents): n₀ = 3.5329, χ₀ = -0.3809 eV⁻¹, χ = -0.1408 eV⁻¹, U = 4.473 eV
V (atom 39 and its equivalents): n₀ = 3.5080, χ₀ = -0.3687 eV⁻¹, χ = -0.1402 eV⁻¹, U = 4.418 eV
V (atom 40 and its equivalents): n₀ = 3.4989, χ₀ = -0.3636 eV⁻¹, χ = -0.1416 eV⁻¹, U = 4.309 eV
V (atom 41 and its equivalents): n₀ = 3.6080, χ₀ = -0.4642 eV⁻¹, χ = -0.1466 eV⁻¹, U = 4.647 eV



Occupation-matrix control in r²SCAN+U, polymorph S19, V with 1 electrons on one of the cell's eight V ions, over which the whole cell's energy is shared, while the others start as they last ended: 5 of 5 starts converged, and the lowest 5 end within 1 meV an ion of each other
above lowest (eV an ion)  gap (eV)  moments (μB)
0.0000                    0.00      S |m| 0.00 to 0.17 V |m| 1.79 to 2.19

Occupation-matrix control in r²SCAN+U, polymorph S19, V with 2 electrons on seven of the cell's eight V ions, over which the whole cell's energy is shared, while the others start as they last ended: 12 of 12 starts converged (the shell has 10 high-spin fillings), and the lowest 10 are listed
start               above lowest (eV an ion)  gap (eV)  moments (μB)
↑ xz xy, ↓ none     0.0000                    0.00      S |m| 0.00 to 0.17 V |m| 1.80 to 2.19
↑ yz x2-y2, ↓ none  0.0000                    0.00      S |m| 0.00 to 0.17 V |m| 1.80 to 2.19
↑ xz x2-y2, ↓ none  0.0000                    0.00      S |m| 0.00 to 0.17 V |m| 1.80 to 2.19
↑ z2 yz, ↓ none     0.0000                    0.00      S |m| 0.00 to 0.17 V |m| 1.80 to 2.19
↑ z2 xz, ↓ none     0.0000                    0.00      S |m| 0.00 to 0.17 V |m| 1.80 to 2.19
↑ x2-y2 xy, ↓ none  0.0000                    0.00      S |m| 0.00 to 0.17 V |m| 1.80 to 2.19
↑ z2 x2-y2, ↓ none  0.0000                    0.00      S |m| 0.00 to 0.17 V |m| 1.80 to 2.19
↑ xz yz, ↓ none     0.0032                    0.00      S |m| 0.00 to 0.17 V |m| 1.79 to 2.19
↑ yz xy, ↓ none     0.0032                    0.00      S |m| 0.00 to 0.17 V |m| 1.79 to 2.19
↑ z2 xy, ↓ none     0.0244                    0.00      S |m| 0.00 to 0.16 V |m| 1.80 to 2.18

The routes to the ground state at that U, polymorph S19. Each is named for its start, which the run is free to leave. The fillings tried have the nominal charge's count of electrons, or one within an electron of it. Where none of them beat the state that the search began with, an element's lowest filling is that state's
route                          E (eV)         gap (eV)  moments (μB)
lowest of all                  -75324.24914   0.0       S |m| 0.00 to 0.17 V +2.19,+1.98,+1.90,+1.85,+1.83,+1.80,+1.83,+2.04
each element's lowest filling  -75324.24901   0.0       S |m| 0.00 to 0.17 V +2.19,+1.97,+1.90,+1.85,+1.83,+1.80,+1.83,+2.04
Our code's search              -75324.24906   0.0       S |m| 0.00 to 0.17 V +2.19,+1.98,+1.90,+1.85,+1.83,+1.80,+1.83,+2.04
U-ramping                      not converged            none

Unlike fillings after relaxation of the cell and atoms in r²SCAN+U+D4, polymorph S19. The spin orders are calculated on filling 1
state                      atoms  volume (Å³ an atom)  space group  E (eV)        gap (eV)  moments (μB)
filling 1 (stopped short)  44     19.222               P1           -75329.2617   0.0       S |m| 0.00 to 0.17 V +2.18,+1.96,+1.87,+1.85,+1.84,+1.81,+1.82,+2.05
filling 2 (stopped short)  44     19.222               P1           -75329.22867  0.0       S |m| 0.00 to 0.17 V +2.18,+1.96,+1.88,+1.78,+1.87,+1.83,+1.82,+2.06
filling 3 (stopped short)  44     19.222               P1           -75325.30346  0.0       V +2.27,+0.10,+0.03,+0.02,-0.05,-0.03,+0.04,+0.11

The primitive cell to which the supercells and wavevectors below refer, and its spins, polymorph S19
a =   6.7643   0.0176   0.0438  (Å; length 6.764)
b =  -3.3963   5.9007  -0.0455  (Å; length 6.808)
c =   0.4919   0.8061  21.1576  (Å; length 21.179)
element  fractional position   moment (μB)
V        0.4369 0.0662 0.0061  +2.18
V        0.4565 0.4986 0.0100  +1.96
V        0.9505 0.5723 0.0039  +1.88
V        0.5845 0.8469 0.4900  +1.85
V        0.0174 0.8569 0.4872  +1.84
V        0.0568 0.3208 0.4923  +1.81
V        0.5437 0.3850 0.4852  +1.82
V        0.0067 0.0516 0.0115  +2.05


The order that is called the lowest from here on, polymorph S19
duuuuuddudddduuu in 100/011/002


Our DFT code, HSE06, polymorph S19, the lowest order, run in supercell 100/011/002
Crystal: 88 atoms, lattice volume = 1691.507 Å³
Magnetization: 2.0000 μB (381.0000 up, 379.0000 down)
Absolute magnetization: 35.2655 μB (∫|ρ↑−ρ↓|, with the PAW one-centre terms)
E sigma→0 (E₀):  -150367.190031 eV

Our DFT code, HSE06, polymorph S19, a rival (duduuuddududdduu in 100/011/002), run in supercell 100/011/002
Crystal: 88 atoms, lattice volume = 1691.507 Å³
Magnetization: 0.0000 μB (380.0000 up, 380.0000 down)
Absolute magnetization: 34.5285 μB (∫|ρ↑−ρ↓|, with the PAW one-centre terms)
E sigma→0 (E₀):  -150366.414178 eV


No Monte Carlo for polymorph S19, as the fit doesn't determine the couplings: it misses an order that is left out by over two fifths of the rms energy
range of the orders' energies, a spin, over k_B (K): 452

The lowest order after its own relaxation in r²SCAN+U+D4, polymorph S19. A supercell has its own k-mesh, so this energy doesn't compare with the primitive cell's
state                         atoms  volume (Å³ an atom)  space group  E (eV)         gap (eV)  moments (μB)
lowest order (stopped short)  88     19.222               P1           -150658.79193  0.0       S |m| 0.00 to 0.17 V |m| 1.76 to 2.16


Our DFT code, the lowest of the runs with spin–orbit coupling, polymorph S19. Fully relativistic potentials give this energy a zero of its own.
  R²SCAN+U gives a shell that isn't half full too little orbital moment, in an f shell by several times, so its orbital and total
  moments here are unreliable
Magnetization: |M| = 3.5736 μB,  M = (+0.5534, -1.3931, +3.2440) μB
E sigma→0 (E₀):  -150605.885417 eV
--- Hubbard shell moments (per corrected site; Tr N in electrons; μ in μ_B) ---
  shell 0 (V): Tr N=3.6710  μ_S=(-0.4008, +1.0243, -2.3970)  μ_L=(+0.0045, -0.0114, +0.0204)  μ=(-0.3962, +1.0129, -2.3766)
  shell 1 (V): Tr N=3.5110  μ_S=(+0.3204, -0.8146, +1.9057)  μ_L=(-0.0088, +0.0027, -0.0211)  μ=(+0.3116, -0.8119, +1.8846)
  shell 2 (V): Tr N=3.4785  μ_S=(+0.3336, -0.8499, +1.9904)  μ_L=(-0.0030, +0.0134, -0.0300)  μ=(+0.3306, -0.8364, +1.9605)
  shell 3 (V): Tr N=3.5620  μ_S=(+0.3391, -0.8655, +2.0247)  μ_L=(-0.0042, +0.0025, -0.0222)  μ=(+0.3349, -0.8630, +2.0024)
  shell 4 (V): Tr N=3.5285  μ_S=(+0.3318, -0.8453, +1.9785)  μ_L=(-0.0008, +0.0166, -0.0227)  μ=(+0.3310, -0.8286, +1.9558)
  (the other shells' lines are left out)


The lowest order's own cell after that relaxation, and its moments over 0.3 μB, polymorph S19
a =  -6.8065   0.0073  -0.0777  (Å; length 6.807)
b =  -0.0724  11.9703  -0.1001  (Å; length 11.971)
c =   2.7667   5.2627 -20.8376  (Å; length 21.669)
element  fractional position   moment (μB)
V        0.6022 0.0387 0.9940  -1.99
V        0.8011 0.2752 0.9889  +1.60
V        0.3233 0.2830 0.0017  +1.68
V        0.5897 0.6586 0.5089  +1.71
V        0.1466 0.6650 0.5135  +1.62
V        0.8667 0.4039 0.5075  +1.65
V        0.3866 0.4137 0.5148  -1.65
V        0.0356 0.0478 0.9878  -1.91
V        0.0870 0.5397 0.9926  +1.59
V        0.3016 0.7774 0.9891  -1.65
V        0.8188 0.7914 0.0018  -1.73
V        0.0895 0.1584 0.5090  -1.65
V        0.6452 0.1625 0.5144  -1.53
V        0.3553 0.9010 0.5063  +1.63
V        0.8879 0.9141 0.5146  +1.67
V        0.5331 0.5471 0.9866  +1.73

Starting structure, polymorph S7, as r²SCAN+rVV10 relaxed it
atoms  volume (Å³ an atom)
22     19.585

Our DFT code, linear response in r²SCAN+U, polymorph S7, in a first state, with U in = V 4.0 eV, cell repeated 1×1×1
Crystal: 22 atoms, lattice volume = 430.870 Å³
V (atom 17 and its equivalents): n₀ = 3.7025, χ₀ = -0.4365 eV⁻¹, χ = -0.1398 eV⁻¹, U = 4.830 eV
V (atom 18 and its equivalents): n₀ = 3.5606, χ₀ = -0.4484 eV⁻¹, χ = -0.1480 eV⁻¹, U = 4.517 eV
V (atom 19 and its equivalents): n₀ = 3.5705, χ₀ = -0.4743 eV⁻¹, χ = -0.1504 eV⁻¹, U = 4.528 eV
V (atom 20 and its equivalents): n₀ = 3.6983, χ₀ = -0.4348 eV⁻¹, χ = -0.1393 eV⁻¹, U = 4.850 eV

Our DFT code, linear response in r²SCAN+U, polymorph S7, in the lowest state of the search below, with U in = V 4.68 eV, cell repeated 1×1×1
Crystal: 22 atoms, lattice volume = 430.870 Å³
V (atom 17 and its equivalents): n₀ = 3.6906, χ₀ = -0.3865 eV⁻¹, χ = -0.1359 eV⁻¹, U = 4.743 eV
V (atom 18 and its equivalents): n₀ = 3.5284, χ₀ = -0.3935 eV⁻¹, χ = -0.1439 eV⁻¹, U = 4.401 eV
V (atom 19 and its equivalents): n₀ = 3.5316, χ₀ = -0.4150 eV⁻¹, χ = -0.1469 eV⁻¹, U = 4.388 eV
V (atom 20 and its equivalents): n₀ = 3.6845, χ₀ = -0.3821 eV⁻¹, χ = -0.1356 eV⁻¹, U = 4.733 eV



Occupation-matrix control in r²SCAN+U, polymorph S7, V with 2 electrons: 12 of 12 starts converged (the shell has 10 high-spin fillings), and the lowest 10 are listed
start               above lowest (eV an ion)  gap (eV)  moments (μB)
↑ xz yz, ↓ none     0.0000                    0.00      S |m| 0.00 to 0.20 V |m| 1.86 to 2.08
↑ xz xy, ↓ none     0.0000                    0.00      S |m| 0.00 to 0.20 V |m| 1.86 to 2.08
↑ yz xy, ↓ none     0.0000                    0.00      S |m| 0.00 to 0.20 V |m| 1.86 to 2.08
↑ yz x2-y2, ↓ none  0.0000                    0.00      S |m| 0.00 to 0.20 V |m| 1.86 to 2.08
↑ z2 xz, ↓ none     0.0000                    0.01      S |m| 0.00 to 0.20 V |m| 1.86 to 2.08
↑ z2 yz, ↓ none     0.0000                    0.00      S |m| 0.00 to 0.20 V |m| 1.86 to 2.08
↑ z2 xy, ↓ none     0.0000                    0.00      S |m| 0.00 to 0.20 V |m| 1.86 to 2.08
↑ xz x2-y2, ↓ none  0.0260                    0.82      S |m| 0.00 to 0.17 V |m| 1.80 to 2.01
↑ z2 x2-y2, ↓ none  0.0351                    0.84      S |m| 0.00 to 0.15 V |m| 1.75 to 1.97
↑ x2-y2 xy, ↓ none  0.0414                    0.89      S |m| 0.00 to 0.14 V |m| 1.75 to 1.99

Our DFT code, U-ramping in r²SCAN+U, polymorph S7 (some columns)
ramp step   1: up U = 0.0000 eV  F+E_penalty+E_count = -37674.90467390 eV  (n_scf = 37, accepted)
ramp step   2: up U = 0.2500 eV  F+E_penalty+E_count = -37673.91328834 eV  (n_scf = 36, accepted)
ramp step   3: up U = 0.5000 eV  F+E_penalty+E_count = -37672.93570679 eV  (n_scf = 40, accepted)
ramp step  40: up U = 3.3750 eV  F+E_penalty+E_count = -37663.37761523 eV  (n_scf = 43, accepted)
ramp step  41: up U = 3.6250 eV  F+E_penalty+E_count = -37662.66229220 eV  (n_scf = 61, rejected: om_jump)
ramp step  42: up U = 3.5000 eV  F+E_penalty+E_count = -37663.01818669 eV  (n_scf = 70, accepted)
ramp step  43: up U = 3.6250 eV  F+E_penalty+E_count = -37662.66229220 eV  (n_scf = 59, accepted)
ramp step  44: up U = 3.8750 eV  F+E_penalty+E_count = -37661.96052660 eV  (n_scf = 60, rejected: om_jump)
ramp step  45: up U = 3.7500 eV  F+E_penalty+E_count = -37662.30978705 eV  (n_scf = 64, accepted)
ramp step  46: up U = 3.8750 eV  F+E_penalty+E_count = -37661.96052660 eV  (n_scf = 65, accepted)
ramp step  47: up U = 4.1250 eV  F+E_penalty+E_count = -37661.27116415 eV  (n_scf = 60, rejected: om_jump)
ramp step  48: up U = 4.0000 eV  F+E_penalty+E_count = -37661.61436586 eV  (n_scf = 58, accepted)
ramp step  49: up U = 4.1250 eV  F+E_penalty+E_count = -37661.27116416 eV  (n_scf = 70, accepted)
ramp step  50: up U = 4.3750 eV  F+E_penalty+E_count = -37660.59315196 eV  (n_scf = 59, accepted)
(the later steps, up to the full U, are left out; the next table has where the ramp ended)

The routes to the ground state at that U, polymorph S7. Each is named for its start, which the run is free to leave. The fillings tried have the nominal charge's count of electrons, or one within an electron of it. Where none of them beat the state that the search began with, an element's lowest filling is that state's
route                          E (eV)        gap (eV)  moments (μB)
lowest of all                  -37660.94255  0.005     S |m| 0.00 to 0.20 V +2.08,+1.86,+1.87,+2.07
each element's lowest filling  -37660.94254  0.005     S |m| 0.00 to 0.20 V +2.08,+1.86,+1.87,+2.07
Our code's search              -37660.94254  0.004     S |m| 0.00 to 0.20 V +2.08,+1.86,+1.87,+2.07
U-ramping                      -37659.78037  0.847     S |m| 0.00 to 0.13 V -0.58,+1.80,+2.08,+0.31

Unlike fillings after relaxation of the cell and atoms in r²SCAN+U+D4, polymorph S7. The spin orders are calculated on filling 2
state                      atoms  volume (Å³ an atom)  space group  E (eV)        gap (eV)  moments (μB)
filling 1 (stopped short)  22     21.212               P1           -37665.38671  0.082     S |m| 0.00 to 0.25 V +2.24,+1.93,+1.93,+2.25
filling 2                  22     21.165               P1           -37665.88676  1.633     S |m| 0.00 to 0.11 V +1.92,+1.93,+1.92,+1.94
filling 3                  22     20.969               P1           -37663.38162  2.076     V -0.02,+0.00,-0.01,+0.03

The same in HSE06+D4, polymorph S7
state      E (eV)        gap (eV)  moments (μB)
filling 2  -37597.74212  1.719     V +1.79,+1.75,+1.80,+1.80
filling 3  -37596.05994  1.834     V -0.02,+0.01,-0.03,+0.05

The primitive cell to which the supercells and wavevectors below refer, and its spins, polymorph S7
a =   7.0488  -0.1086  -0.0418  (Å; length 7.050)
b =   3.3916   6.1497   0.0925  (Å; length 7.024)
c =   3.4022   0.8221  10.6470  (Å; length 11.208)
element  fractional position   moment (μB)
V        0.4260 0.0697 0.0000  +1.92
V        0.9042 0.5684 0.0142  +1.93
V        0.4202 0.5469 0.9915  +1.92
V        0.9043 0.0581 0.9939  +1.94


The order that is called the lowest from here on, polymorph S7
uuuddddu in 101/010/002


Our DFT code, HSE06, polymorph S7, the lowest order, run in supercell 101/010/002
Crystal: 44 atoms, lattice volume = 931.266 Å³
Magnetization: 0.0000 μB (190.0000 up, 190.0000 down)
Absolute magnetization: 17.9563 μB (∫|ρ↑−ρ↓|, with the PAW one-centre terms)
E sigma→0 (E₀):  -75184.414584 eV

Our DFT code, HSE06, polymorph S7, a rival (uuuu in 100/010/001), run in supercell 101/010/002
Crystal: 44 atoms, lattice volume = 931.266 Å³
Magnetization: 16.0000 μB (198.0000 up, 182.0000 down)
Absolute magnetization: 18.4075 μB (∫|ρ↑−ρ↓|, with the PAW one-centre terms)
E sigma→0 (E₀):  -75184.335892 eV

That rival above the lowest order, polymorph S7. It is the closest among the orders that fit one supercell with the lowest, kept their moments before the hybrid and differ from it in the fitted pairs' alignments. The hybrid's difference is rounded to a hundredth of a meV
functional  meV a primitive cell
r²SCAN+U    15.207
HSE06       39.350
other orders that lie below that rival in r²SCAN+U and weren't run in HSE06: 10, the nearest within 0.155 meV of the lowest

No Monte Carlo for polymorph S7, as the fit doesn't determine the couplings: it misses an order that is left out by over two fifths of the rms energy
range of the orders' energies, a spin, over k_B (K): 215

The lowest order after its own relaxation in r²SCAN+U+D4, polymorph S7. A supercell has its own k-mesh, so this energy doesn't compare with the primitive cell's
state         atoms  volume (Å³ an atom)  space group  E (eV)        gap (eV)  moments (μB)
lowest order  44     21.135               P1           -75331.83545  1.663     S |m| 0.00 to 0.13 V +1.92,+1.91,+1.89,-1.92,-1.92,-1.91,-1.89,+1.92


Our DFT code, the lowest of the runs with spin–orbit coupling, polymorph S7. Fully relativistic potentials give this energy a zero of its own.
  R²SCAN+U gives a shell that isn't half full too little orbital moment, in an f shell by several times, so its orbital and total
  moments here are unreliable
Magnetization: |M| = 0.0000 μB,  M = (+0.0000, +0.0000, -0.0000) μB
E sigma→0 (E₀):  -75305.802129 eV
--- Hubbard shell moments (per corrected site; Tr N in electrons; μ in μ_B) ---
  shell 0 (V): Tr N=3.3915  μ_S=(+1.8389, +0.1594, -1.2478)  μ_L=(-0.0184, +0.0045, +0.0082)  μ=(+1.8205, +0.1639, -1.2395)
  shell 1 (V): Tr N=3.3992  μ_S=(+1.8381, +0.1595, -1.2473)  μ_L=(-0.0289, -0.0072, +0.0171)  μ=(+1.8092, +0.1523, -1.2302)
  shell 2 (V): Tr N=3.3846  μ_S=(+1.8292, +0.1588, -1.2414)  μ_L=(-0.0252, -0.0045, +0.0258)  μ=(+1.8040, +0.1544, -1.2156)
  shell 3 (V): Tr N=3.3867  μ_S=(-1.8294, -0.1588, +1.2419)  μ_L=(+0.0280, +0.0054, -0.0243)  μ=(-1.8014, -0.1534, +1.2176)
  shell 4 (V): Tr N=3.3915  μ_S=(-1.8389, -0.1594, +1.2478)  μ_L=(+0.0184, -0.0045, -0.0082)  μ=(-1.8205, -0.1639, +1.2395)
  (the other shells' lines are left out)

Our DFT code, high-frequency dielectric tensor by linear response in HSE06, polymorph S7, and the hybrid's share of exact exchange
  5.911    0.200   -0.175
  0.200    6.153    0.249
 -0.174    0.249    6.635
3 / trace = 3 / 18.699 = 0.16
Our DFT code warned that the k-mesh looks too coarse for this response.

On the structure relaxed in r2SCAN+EpsX+D4, polymorph S7 (44 atoms, P1, 20.123 Å³ an atom). The gaps are between the points of a coarse k-mesh, and so are upper limits
method and order                E (eV)        gap (eV)  net moment (μB)  moments (μB)
r2SCAN+EpsX+D4, lowest order    -75343.10796  2.222     0.0              V +1.61,+1.69,+1.77,-1.72,-1.61,-1.69,-1.77,+1.72
r2SCAN+EpsX+D4, parallel spins  -75342.8262   1.969     16.0             V +1.76,+1.71,+1.82,+1.75,+1.76,+1.71,+1.82,+1.75
HSE06+D4, lowest order          -75196.9254   1.977     0.0              V +1.60,+1.68,+1.75,-1.70,-1.60,-1.68,-1.75,+1.70

The lowest order's own cell after that relaxation, and its moments over 0.3 μB, polymorph S7
a =   3.3521   5.9945   0.1088  (Å; length 6.869)
b =  -3.4852   0.8701  10.6746  (Å; length 11.263)
c =  10.4277  -6.1229  -0.0946  (Å; length 12.093)
element  fractional position   moment (μB)
V        0.7881 0.9978 0.7131  +1.61
V        0.0386 0.0123 0.4560  +1.69
V        0.2383 0.9926 0.7065  +1.76
V        0.0004 0.9935 0.9440  -1.72
V        0.2881 0.9978 0.2131  -1.61
V        0.5386 0.0123 0.9560  -1.69
V        0.7383 0.9926 0.2065  -1.76
V        0.5004 0.9935 0.4440  +1.72

Starting structure, polymorph S9, as r²SCAN+rVV10 relaxed it
atoms  volume (Å³ an atom)
44     18.919

Our DFT code, linear response in r²SCAN+U, polymorph S9, in a first state, with U in = V 4.0 eV, cell repeated 1×1×1
Crystal: 44 atoms, lattice volume = 832.445 Å³
V (atom 34 and its equivalents): n₀ = 3.6700, χ₀ = -0.4918 eV⁻¹, χ = -0.1459 eV⁻¹, U = 4.794 eV
V (atom 35 and its equivalents): n₀ = 3.6010, χ₀ = -0.5337 eV⁻¹, χ = -0.1524 eV⁻¹, U = 4.680 eV
V (atom 36 and its equivalents): n₀ = 3.5179, χ₀ = -0.3763 eV⁻¹, χ = -0.1437 eV⁻¹, U = 4.296 eV
V (atom 37 and its equivalents): n₀ = 3.6986, χ₀ = -0.4247 eV⁻¹, χ = -0.1392 eV⁻¹, U = 4.803 eV
V (atom 38 and its equivalents): n₀ = 3.5501, χ₀ = -0.4365 eV⁻¹, χ = -0.1473 eV⁻¹, U = 4.492 eV
V (atom 39 and its equivalents): n₀ = 3.5882, χ₀ = -0.4661 eV⁻¹, χ = -0.1499 eV⁻¹, U = 4.510 eV
V (atom 40 and its equivalents): n₀ = 3.7052, χ₀ = -0.4236 eV⁻¹, χ = -0.1398 eV⁻¹, U = 4.758 eV
V (atom 41 and its equivalents): n₀ = 3.6884, χ₀ = -0.4745 eV⁻¹, χ = -0.1437 eV⁻¹, U = 4.812 eV

Our DFT code, linear response in r²SCAN+U, polymorph S9, in the lowest state of an earlier search, with U in = V 4.64 eV, cell repeated 1×1×1
Crystal: 44 atoms, lattice volume = 832.445 Å³
The response gave no U.

Mean energy of the shell's filled levels (eV), polymorph S9, and the U at which r²SCAN+U meets HSE06: U in + (HSE06 − at U in) / (at U in + 1 − at U in)
element  measured from                      HSE06  at U in  at U in + 1  U (eV)
V        the mean of the filled S p levels  0.663  -0.313   -0.732       2.31

Our DFT code, linear response in r²SCAN+U, polymorph S9, in the lowest state of an earlier search, with U in = V 2.31 eV, cell repeated 1×1×1
Crystal: 44 atoms, lattice volume = 832.445 Å³
V (atom 34 and its equivalents): n₀ = 3.6999, χ₀ = -0.5962 eV⁻¹, χ = -0.1526 eV⁻¹, U = 4.838 eV
V (atom 35 and its equivalents): n₀ = 3.6802, χ₀ = -0.6235 eV⁻¹, χ = -0.1545 eV⁻¹, U = 4.834 eV
V (atom 36 and its equivalents): n₀ = 3.6061, χ₀ = -0.4485 eV⁻¹, χ = -0.1517 eV⁻¹, U = 4.349 eV
V (atom 37 and its equivalents): n₀ = 3.7251, χ₀ = -0.5555 eV⁻¹, χ = -0.1479 eV⁻¹, U = 4.913 eV
V (atom 38 and its equivalents): n₀ = 3.6454, χ₀ = -0.6376 eV⁻¹, χ = -0.1565 eV⁻¹, U = 4.783 eV
V (atom 39 and its equivalents): n₀ = 3.6651, χ₀ = -0.6516 eV⁻¹, χ = -0.1551 eV⁻¹, U = 4.872 eV
V (atom 40 and its equivalents): n₀ = 3.7295, χ₀ = -0.5624 eV⁻¹, χ = -0.1484 eV⁻¹, U = 4.916 eV
V (atom 41 and its equivalents): n₀ = 3.7265, χ₀ = -0.6368 eV⁻¹, χ = -0.1494 eV⁻¹, U = 5.053 eV

Our DFT code, linear response in r²SCAN+U, polymorph S9, in the lowest state of the search below, with U in = V 4.82 eV, cell repeated 1×1×1
Crystal: 44 atoms, lattice volume = 832.445 Å³
V (atom 34 and its equivalents): n₀ = 3.6641, χ₀ = -0.4462 eV⁻¹, χ = -0.1411 eV⁻¹, U = 4.826 eV
V (atom 35 and its equivalents): n₀ = 3.6525, χ₀ = -0.4657 eV⁻¹, χ = -0.1414 eV⁻¹, U = 4.923 eV
V (atom 36 and its equivalents): n₀ = 3.4816, χ₀ = -0.3529 eV⁻¹, χ = -0.1406 eV⁻¹, U = 4.274 eV
V (atom 37 and its equivalents): n₀ = 3.6816, χ₀ = -0.3699 eV⁻¹, χ = -0.1348 eV⁻¹, U = 4.685 eV
V (atom 38 and its equivalents): n₀ = 3.5130, χ₀ = -0.3877 eV⁻¹, χ = -0.1428 eV⁻¹, U = 4.419 eV
V (atom 39 and its equivalents): n₀ = 3.5431, χ₀ = -0.4113 eV⁻¹, χ = -0.1463 eV⁻¹, U = 4.393 eV
V (atom 40 and its equivalents): n₀ = 3.6879, χ₀ = -0.3737 eV⁻¹, χ = -0.1355 eV⁻¹, U = 4.669 eV
V (atom 41 and its equivalents): n₀ = 3.6774, χ₀ = -0.4460 eV⁻¹, χ = -0.1388 eV⁻¹, U = 4.947 eV

U by element, polymorph S9. The U used comes from the state before the last search, as the mean over that element's sites, and the last column is how far it moves when recalculated in that search's lowest state
element  U used (eV)  from             change (eV)
V        4.82         linear response  -0.18

Occupation-matrix control in r²SCAN+U, polymorph S9, V with 2 electrons: 12 of 12 starts converged (the shell has 10 high-spin fillings), and the lowest 10 are listed. Heights are counted from the state that the search began with, which lies below them all
start               above lowest (eV an ion)  gap (eV)  moments (μB)
↑ xz xy, ↓ none     0.0006                    0.00      S |m| 0.00 to 0.24 V |m| 1.78 to 2.07
↑ z2 xz, ↓ none     0.0006                    0.00      S |m| 0.00 to 0.24 V |m| 1.78 to 2.07
↑ xz yz, ↓ none     0.0011                    0.00      S |m| 0.00 to 0.23 V |m| 1.80 to 2.07
↑ xz x2-y2, ↓ none  0.0011                    0.00      S |m| 0.00 to 0.23 V |m| 1.80 to 2.07
↑ x2-y2 xy, ↓ none  0.0062                    0.00      S |m| 0.00 to 0.23 V |m| 1.80 to 2.07
↑ z2 xy, ↓ none     0.0062                    0.00      S |m| 0.00 to 0.23 V |m| 1.80 to 2.07
↑ z2 x2-y2, ↓ none  0.0332                    0.39      S |m| 0.00 to 0.24 V |m| 1.73 to 2.04
↑ yz xy, ↓ none     0.0512                    0.65      S |m| 0.00 to 0.18 V |m| 1.71 to 2.01
↑ yz x2-y2, ↓ none  0.0512                    0.65      S |m| 0.00 to 0.18 V |m| 1.71 to 2.01
↑ z2 yz, ↓ none     0.0512                    0.65      S |m| 0.00 to 0.18 V |m| 1.71 to 2.01

Our DFT code, U-ramping in r²SCAN+U, polymorph S9 (some columns)
ramp step   1: up U = 0.0000 eV  F+E_penalty+E_count = -75349.71692603 eV  (n_scf = 52, accepted)
ramp step   2: up U = 0.2500 eV  F+E_penalty+E_count = -75347.86444177 eV  (n_scf = 26, rejected: om_jump)
ramp step   3: up U = 0.1250 eV  F+E_penalty+E_count = -75348.78327006 eV  (n_scf = 24, accepted)
ramp step   4: up U = 0.2500 eV  F+E_penalty+E_count = -75347.86444177 eV  (n_scf = 24, accepted)
ramp step   5: up U = 0.5000 eV  F+E_penalty+E_count = -75346.06790756 eV  (n_scf = 27, accepted)
ramp step   6: up U = 0.7500 eV  F+E_penalty+E_count = -75344.32182559 eV  (n_scf = 31, accepted)
ramp step   7: up U = 1.2500 eV  F+E_penalty+E_count = -75340.96809461 eV  (n_scf = 39, rejected: om_jump)
ramp step   8: up U = 1.0000 eV  F+E_penalty+E_count = -75342.62252841 eV  (n_scf = 33, accepted)
ramp step   9: up U = 1.2500 eV  F+E_penalty+E_count = -75340.96809461 eV  (n_scf = 37, accepted)
ramp step  10: up U = 1.7500 eV  F+E_penalty+E_count = -75337.79321490 eV  (n_scf = 41, rejected: om_jump)
ramp step  11: up U = 1.5000 eV  F+E_penalty+E_count = -75339.35839116 eV  (n_scf = 39, accepted)
ramp step  12: up U = 1.7500 eV  F+E_penalty+E_count = -75337.79321490 eV  (n_scf = 37, accepted)
ramp step  13: up U = 2.2500 eV  F+E_penalty+E_count = -75334.78509382 eV  (n_scf = 42, rejected: om_jump)
ramp step  14: up U = 2.0000 eV  F+E_penalty+E_count = -75336.27004985 eV  (n_scf = 39, accepted)
(the later steps, up to the full U, are left out; the next table has where the ramp ended)

The routes to the ground state at that U, polymorph S9. Each is named for its start, which the run is free to leave. The fillings tried have the nominal charge's count of electrons, or one within an electron of it. Where none of them beat the state that the search began with, an element's lowest filling is that state's
route                          E (eV)        gap (eV)  moments (μB)
lowest of all                  -75321.08617  0.0       S |m| 0.00 to 0.28 V +1.99,+2.00,+1.91,+2.07,+1.83,+1.87,+2.06,+2.06
each element's lowest filling  -75321.08592  0.0       S |m| 0.00 to 0.28 V +1.99,+2.00,+1.91,+2.07,+1.83,+1.87,+2.06,+2.06
Our code's search              -75321.08617  0.0       S |m| 0.00 to 0.28 V +1.99,+2.00,+1.91,+2.07,+1.83,+1.87,+2.06,+2.06
U-ramping                      -75321.08457  1.26      S |m| 0.00 to 0.13 V +1.67,-1.65,+1.84,+1.72,+1.81,+1.77,-1.65,+1.89

Unlike fillings after relaxation of the cell and atoms in r²SCAN+U+D4, polymorph S9. The spin orders are calculated on filling 2
state                      atoms  volume (Å³ an atom)  space group  E (eV)        gap (eV)  moments (μB)
filling 1 (stopped short)  44     18.919               P1           -75326.12002  0.0       S |m| 0.00 to 0.28 V +1.97,+2.00,+1.90,+2.04,+1.82,+1.87,+2.07,+2.06
filling 2 (stopped short)  44     20.635               P1           -75330.698    1.374     S |m| 0.00 to 0.16 V +1.89,+1.92,+1.98,+1.91,+1.93,+1.91,+1.91,+1.91
filling 3 (stopped short)  44     18.919               P1           -75321.84556  1.584     V -0.15,+0.15,+0.02,-0.08,-0.06,+0.06,+0.09,-0.00

The primitive cell to which the supercells and wavevectors below refer, and its spins, polymorph S9
a =  -3.4558  -6.0771  -0.0256  (Å; length 6.991)
b =  -7.0843   0.0447  -0.1004  (Å; length 7.085)
c =  -1.4240  -0.2469 -21.0332  (Å; length 21.083)
element  fractional position   moment (μB)
V        0.3938 0.5756 0.9998  +1.89
V        0.9278 0.5729 0.9940  +1.92
V        0.4112 0.0663 0.0002  +1.98
V        0.7143 0.4719 0.5122  +1.91
V        0.1859 0.9751 0.5212  +1.93
V        0.7087 0.9605 0.5127  +1.92
V        0.1682 0.4737 0.5180  +1.91
V        0.9331 0.0463 0.9934  +1.91




Our DFT code, HSE06, polymorph S9, the lowest order, run in supercell 200/010/001
Crystal: 88 atoms, lattice volume = 1815.879 Å³
Magnetization: 0.0000 μB (380.0000 up, 380.0000 down)
Absolute magnetization: 35.3025 μB (∫|ρ↑−ρ↓|, with the PAW one-centre terms)
E sigma→0 (E₀):  -150367.889526 eV

Our DFT code, HSE06, polymorph S9, a rival (ddduuuuduuuddddu in 200/010/001), run in supercell 200/010/001
Crystal: 88 atoms, lattice volume = 1815.879 Å³
Magnetization: 0.0000 μB (380.0000 up, 380.0000 down)
Absolute magnetization: 35.3300 μB (∫|ρ↑−ρ↓|, with the PAW one-centre terms)
E sigma→0 (E₀):  -150367.901796 eV


No Monte Carlo for polymorph S9, as the fit doesn't determine the couplings: it misses an order that is left out by over two fifths of the rms energy
range of the orders' energies, a spin, over k_B (K): 195

The lowest order after its own relaxation in r²SCAN+U+D4, polymorph S9. A supercell has its own k-mesh, so this energy doesn't compare with the primitive cell's
state                         atoms  volume (Å³ an atom)  space group  E (eV)         gap (eV)  moments (μB)
lowest order (stopped short)  88     20.635               P1           -150661.41974  1.594     S |m| 0.00 to 0.12 V |m| 1.83 to 1.96



Our DFT code, the lowest of the runs with spin–orbit coupling, polymorph S9. Fully relativistic potentials give this energy a zero of its own.
  R²SCAN+U gives a shell that isn't half full too little orbital moment, in an f shell by several times, so its orbital and total
  moments here are unreliable
Magnetization: |M| = 0.0000 μB,  M = (-0.0000, -0.0000, +0.0000) μB
E sigma→0 (E₀):  -150609.008596 eV
--- Hubbard shell moments (per corrected site; Tr N in electrons; μ in μ_B) ---
  shell 0 (V): Tr N=3.3966  μ_S=(+1.5693, -0.0001, +1.5693)  μ_L=(-0.0196, +0.0031, -0.0280)  μ=(+1.5497, +0.0031, +1.5413)
  shell 1 (V): Tr N=3.3838  μ_S=(+1.5540, +0.0002, +1.5540)  μ_L=(-0.0251, +0.0010, -0.0245)  μ=(+1.5290, +0.0011, +1.5295)
  shell 2 (V): Tr N=3.3719  μ_S=(+1.6068, -0.0002, +1.6065)  μ_L=(-0.0135, -0.0058, -0.0136)  μ=(+1.5933, -0.0060, +1.5928)
  shell 3 (V): Tr N=3.3896  μ_S=(+1.5196, +0.0000, +1.5194)  μ_L=(-0.0205, -0.0015, -0.0260)  μ=(+1.4990, -0.0014, +1.4934)
  shell 4 (V): Tr N=3.4045  μ_S=(+1.5706, -0.0001, +1.5705)  μ_L=(-0.0131, -0.0080, -0.0128)  μ=(+1.5575, -0.0082, +1.5577)
  (the other shells' lines are left out)

Our DFT code, high-frequency dielectric tensor by linear response in HSE06, polymorph S9, and the hybrid's share of exact exchange
  6.505    0.159   -0.021
  0.159    6.316    0.124
 -0.021    0.124    6.064
3 / trace = 3 / 18.885 = 0.159
Our DFT code warned that the k-mesh looks too coarse for this response.

On the structure relaxed in r2SCAN+EpsX+D4, polymorph S9 (88 atoms, P1, 19.633 Å³ an atom). The gaps are between the points of a coarse k-mesh, and so are upper limits
method and order                E (eV)         gap (eV)  net moment (μB)  moments (μB)
r2SCAN+EpsX+D4, lowest order    -150685.43677  1.824     0.0              V |m| 1.62 to 1.73
r2SCAN+EpsX+D4, parallel spins  -150684.94154  1.7       32.0             S |m| 0.00 to 0.10 V |m| 1.68 to 1.80
HSE06+D4, lowest order          -150393.03858  1.592     0.0              V |m| 1.61 to 1.72

